# Phonons of SiO2 in DFT: Mn2Si3S9O

Calculated with VASP (r²SCAN+rVV10) and phonopy.

## The displacements

| Run | Atom | Displacement (Å) | Energy above the undisplaced cell (meV) | Restoring force over displacement (eV/Å²) | Electronic steps |
| --- | --- | --- | --- | --- | --- |
| 1 | O 1 | 0.0100 −0.0173 0.0000 | 8.42 | 19.414 | 9 |
| 2 | O 1 | −0.0100 −0.0173 0.0000 | 12.84 | 41.267 | 9 |
| 3 | O 1 | 0.0000 0.0000 −0.0200 | 9.67 | 26.951 | 9 |
| 4 | Si 49 | −0.0100 −0.0173 0.0000 | 14.57 | 50.504 | 9 |
| 5 | Si 49 | 0.0000 0.0000 −0.0200 | 14.42 | 49.474 | 9 |
| 6 | O 1 | −0.0100 0.0173 0.0000 | 8.30 | 18.901 | 9 |
| 7 | O 1 | 0.0100 0.0173 0.0000 | 13.17 | 43.565 | 9 |
| 8 | O 1 | 0.0000 0.0000 0.0200 | 9.94 | 25.932 | 9 |
| 9 | Si 49 | 0.0100 0.0173 0.0000 | 14.19 | 48.066 | 9 |
| 10 | Si 49 | 0.0000 0.0000 0.0200 | 14.42 | 49.473 | 9 |

## The run that the report quotes

```
DAV:   3    -0.704709524232E+03    0.90252E-02   -0.37391E-01   792   0.144E+00    0.202E+00
DAV:   4    -0.704690156932E+03    0.19367E-01   -0.67649E-02   800   0.933E-01    0.243E-01
DAV:   5    -0.704690207929E+03   -0.50998E-04   -0.41482E-03   792   0.223E-01    0.573E-02
DAV:   6    -0.704690253197E+03   -0.45268E-04   -0.11828E-04   800   0.397E-02    0.415E-02
DAV:   7    -0.704690284404E+03   -0.31207E-04   -0.36966E-05   784   0.223E-02    0.947E-03
DAV:   8    -0.704690289908E+03   -0.55043E-05   -0.24700E-06   456   0.971E-03    0.406E-03
DAV:   9    -0.704690288529E+03    0.13798E-05   -0.11580E-06   440   0.530E-03
   1 F= -.70469029E+03 E0= -.70469029E+03  d E =-.167481E-27
```

```
  FREE ENERGIE OF THE ION-ELECTRON SYSTEM (eV)
  ---------------------------------------------------
  free  energy   TOTEN  =      -704.69028853 eV

  energy  without entropy=     -704.69028853  energy(sigma->0) =     -704.69028853
 POSITION                                       TOTAL-FORCE (eV/Angst)
 -----------------------------------------------------------------------------------
     -1.11279    -13.80855     -7.76038         0.000338     -0.205676     -0.305691
     -1.11279     -5.38326     -7.76038        -0.003067     -0.004849     -0.018481
     -3.54496     -9.59590     -7.76038        -0.001146     -0.002076     -0.015128
      1.31939     -9.59590     -7.76038        -0.011427     -0.010007     -0.011353
     -1.11279    -13.80855     -2.38632        -0.002465      0.003100      0.009216
     -1.11279     -5.38326     -2.38632         0.000055      0.003957      0.001992
     -3.54496     -9.59590     -2.38632        -0.002605      0.004486     -0.001337
      1.31939     -9.59590     -2.38632        -0.000309      0.007312      0.001404
      0.75870    -13.19526     -5.96903         0.020359      0.002624      0.017599
      0.75870     -4.76996     -5.96903        -0.004182      0.004902     -0.003219
     -1.67347     -8.98261     -5.96903         0.001925      0.003553     -0.003270
      3.19087     -8.98261     -5.96903         0.004870     -0.009311      0.007388
      0.75870    -13.19526     -0.59497        -0.002901     -0.010950      0.009398
      0.75870     -4.76996     -0.59497         0.022528     -0.012482      0.013023
     -1.67347     -8.98261     -0.59497         0.000521      0.004779     -0.005105
      3.19087     -8.98261     -0.59497         0.002236      0.016120     -0.003844
      0.35409    -15.12266     -9.55174         0.163565     -0.029924     -0.133077
      0.35409     -6.69737     -9.55174         0.031395      0.006781     -0.022675
     -2.07809    -10.91001     -9.55174         0.000860     -0.003344     -0.012128
      2.78626    -10.91001     -9.55174         0.007608     -0.002242     -0.016231
      0.35409    -15.12266     -4.17767        -0.003308     -0.004389      0.009608
      0.35409     -6.69737     -4.17767        -0.005056     -0.002694      0.007360
     -2.07809    -10.91001     -4.17767        -0.004229     -0.001988      0.005490
      2.78626    -10.91001     -4.17767        -0.001834     -0.004135      0.004453
     -3.54496     -7.25468     -6.57045         0.009954     -0.007733      0.003440
      1.31939     -7.25468     -6.57045        -0.015736      0.001324      0.016801
     -1.11279    -11.46733     -6.57045        -0.004353      0.024156      0.020504
     -1.11279     -3.04204     -6.57045        -0.000462     -0.003740      0.002181
     -3.54496     -7.25468     -1.19639        -0.010526      0.007108      0.014593
      1.31939     -7.25468     -1.19639         0.007758      0.014457      0.024861
     -1.11279    -11.46733     -1.19639        -0.002635     -0.007951      0.004051
     -1.11279     -3.04204     -1.19639        -0.000881     -0.001872      0.003973
     -2.07809     -5.94057    -10.15316        -0.013286      0.000447      0.000191
      2.78626     -5.94057    -10.15316        -0.201656      0.121627     -0.317260
      0.35409    -10.15322    -10.15316        -0.004917      0.005075     -0.006912
      0.35409     -1.72793    -10.15316        -0.001488      0.005356     -0.003553
     -2.07809     -5.94057     -4.77910         0.006962      0.001400      0.012925
      2.78626     -5.94057     -4.77910         0.002363      0.001563      0.020745
      0.35409    -10.15322     -4.77910         0.004352      0.003396      0.013578
      0.35409     -1.72793     -4.77910         0.003417      0.000857      0.010243
     -1.67347     -7.86798     -8.36181         0.005797      0.004210     -0.005050
      3.19087     -7.86798     -8.36181         0.057848      0.147992     -0.123422
      0.75870    -12.08062     -8.36181         0.025453      0.020170     -0.011498
      0.75870     -3.65533     -8.36181         0.001376     -0.001093     -0.000906
     -1.67347     -7.86798     -2.98774        -0.000576     -0.003030      0.015608
      3.19087     -7.86798     -2.98774        -0.001517     -0.004123      0.020757
      0.75870    -12.08062     -2.98774        -0.000981     -0.006668      0.018530
      0.75870     -3.65533     -2.98774         0.000079     -0.006256      0.016654
      3.73666     -6.47208     -8.97677        -0.019776     -0.033069      0.989473
     -1.12769     -6.47208     -8.95677        -0.006317      0.001456      0.027475
      1.30448     -2.25943     -8.95677        -0.000436      0.002460      0.016973
      1.30448    -10.68473     -8.95677        -0.004209     -0.002098      0.027592
      3.73666     -6.47208     -3.58271        -0.000753      0.002202     -0.032585
     -1.12769     -6.47208     -3.58271        -0.000585      0.002045     -0.017837
      1.30448     -2.25943     -3.58271         0.001588      0.003606     -0.014144
      1.30448    -10.68473     -3.58271        -0.000850      0.002527     -0.017910
     -3.55986     -6.16586     -5.37406        -0.015522      0.008814     -0.024218
      1.30448     -6.16586     -5.37406         0.012135     -0.007637     -0.024273
     -1.12769    -10.37851     -5.37406         0.001601     -0.011992     -0.018405
     -1.12769     -1.95321     -5.37406        -0.005993      0.008229     -0.011619
     -3.55986     -6.16586      0.00000         0.059276      0.007944     -0.041261
      1.30448     -6.16586      0.00000        -0.100436     -0.007483     -0.041605
     -1.12769    -10.37851      0.00000         0.002856      0.001442      0.011689
     -1.12769     -1.95321      0.00000        -0.002345     -0.012912      0.017376
     -2.60897     -8.42529     -7.16542        -0.007764      0.004098      0.017160
      2.25538     -8.42529     -7.16542         0.040678      0.046624     -0.041885
     -0.17679    -12.63794     -7.16542        -0.052115     -0.082270     -0.041484
     -0.17679     -4.21265     -7.16542         0.007151      0.001664      0.011586
     -2.60897     -8.42529     -1.79135         0.008641     -0.009474     -0.011575
      2.25538     -8.42529     -1.79135         0.004187     -0.018078     -0.024356
     -0.17679    -12.63794     -1.79135         0.004018      0.014421     -0.024266
     -0.17679     -4.21265     -1.79135        -0.005106      0.007262     -0.018331
 -----------------------------------------------------------------------------------
    total drift:                               -0.000173      0.000578     -0.000000
```

## Frequencies at the wave vectors that the supercell holds, in THz

(0.000, 0.000, 0.500): 1.75 4.11 4.11 5.24 5.67 5.67 6.23 8.23 8.23 11.99 12.45 12.91 12.91 13.96 13.96 17.46 17.46 23.52 23.75 24.00 24.00 31.80 32.39 32.39 33.38 36.40 36.40

(0.500, 0.500, 0.500): 2.16 2.27 3.86 5.54 5.81 7.46 8.80 8.89 9.98 10.60 10.77 12.36 12.64 13.27 13.86 16.11 18.60 21.71 24.13 24.33 25.71 32.11 32.18 32.23 34.70 35.07 35.28

(0.000, 0.500, 0.000): 2.17 4.15 4.35 4.48 5.29 7.15 8.19 9.20 9.75 10.58 10.99 12.66 12.97 13.29 14.42 15.58 19.58 21.69 23.97 24.52 24.71 31.90 32.39 32.48 34.50 35.25 35.87

Further known sources of error: the phonons' missing dipole–dipole term; the form of the fit or interpolation.
